# Phonons of F3-1 in DFT: AlAg10B5Se6S8

Calculated with VASP (r²SCAN+rVV10) and phonopy.

## The displacements

| Run | Atom | Displacement (Å) | Energy above the undisplaced cell (meV) | Restoring force over displacement (eV/Å²) | Electronic steps |
| --- | --- | --- | --- | --- | --- |
| 1 | B 1 | 0.0200 0.0001 −0.0001 | 3.16 | 15.333 | 11 |
| 2 | B 1 | 0.0044 0.0195 0.0001 | 3.19 | 16.313 | 11 |
| 3 | B 1 | −0.0026 −0.0071 0.0185 | 2.97 | 15.779 | 11 |
| 4 | B 2 | 0.0200 0.0001 −0.0001 | 1.47 | 6.968 | 11 |
| 5 | B 2 | 0.0044 0.0195 0.0001 | 4.93 | 24.987 | 11 |
| 6 | B 2 | −0.0026 −0.0071 0.0185 | 5.66 | 27.568 | 11 |
| 7 | B 3 | 0.0200 0.0001 −0.0001 | 1.17 | 6.508 | 11 |
| 8 | B 3 | 0.0044 0.0195 0.0001 | 4.31 | 21.827 | 11 |
| 9 | B 3 | −0.0026 −0.0071 0.0185 | 5.39 | 25.981 | 11 |
| 10 | B 4 | 0.0200 0.0001 −0.0001 | 2.91 | 14.789 | 11 |
| 11 | B 4 | 0.0044 0.0195 0.0001 | 1.42 | 6.828 | 11 |
| 12 | B 4 | −0.0026 −0.0071 0.0185 | 3.91 | 18.590 | 11 |
| 13 | B 5 | 0.0200 0.0001 −0.0001 | 2.69 | 13.051 | 11 |
| 14 | B 5 | 0.0044 0.0195 0.0001 | 2.87 | 13.532 | 11 |
| 15 | B 5 | −0.0026 −0.0071 0.0185 | 2.57 | 13.472 | 11 |
| 16 | Al 6 | 0.0200 0.0001 −0.0001 | 1.90 | 9.892 | 11 |
| 17 | Al 6 | 0.0044 0.0195 0.0001 | 2.00 | 10.261 | 11 |
| 18 | Al 6 | −0.0026 −0.0071 0.0185 | 2.19 | 10.632 | 11 |
| 19 | S 7 | 0.0200 0.0001 −0.0001 | 1.04 | 4.531 | 11 |
| 20 | S 7 | 0.0044 0.0195 0.0001 | 4.32 | 22.152 | 11 |
| 21 | S 7 | −0.0026 −0.0071 0.0185 | 3.75 | 17.444 | 11 |
| 22 | S 8 | 0.0200 0.0001 −0.0001 | 2.94 | 12.158 | 11 |
| 23 | S 8 | 0.0044 0.0195 0.0001 | 2.49 | 11.437 | 11 |
| 24 | S 8 | −0.0026 −0.0071 0.0185 | 3.49 | 19.652 | 11 |
| 25 | S 9 | 0.0200 0.0001 −0.0001 | 0.67 | 3.503 | 11 |
| 26 | S 9 | 0.0044 0.0195 0.0001 | 2.05 | 11.596 | 11 |
| 27 | S 9 | −0.0026 −0.0071 0.0185 | 3.13 | 14.970 | 11 |
| 28 | S 10 | 0.0200 0.0001 −0.0001 | 1.21 | 6.321 | 11 |
| 29 | S 10 | 0.0044 0.0195 0.0001 | 0.75 | 3.248 | 11 |
| 30 | S 10 | −0.0026 −0.0071 0.0185 | 3.57 | 17.853 | 11 |
| 31 | S 11 | 0.0200 0.0001 −0.0001 | 2.40 | 11.948 | 11 |
| 32 | S 11 | 0.0044 0.0195 0.0001 | 2.79 | 14.180 | 11 |
| 33 | S 11 | −0.0026 −0.0071 0.0185 | 3.92 | 21.433 | 11 |
| 34 | S 12 | 0.0200 0.0001 −0.0001 | 0.85 | 3.270 | 11 |
| 35 | S 12 | 0.0044 0.0195 0.0001 | 3.84 | 18.704 | 11 |
| 36 | S 12 | −0.0026 −0.0071 0.0185 | 3.45 | 18.266 | 11 |
| 37 | S 13 | 0.0200 0.0001 −0.0001 | 0.91 | 5.314 | 11 |
| 38 | S 13 | 0.0044 0.0195 0.0001 | 4.46 | 22.365 | 11 |
| 39 | S 13 | −0.0026 −0.0071 0.0185 | 2.97 | 14.124 | 11 |
| 40 | S 14 | 0.0200 0.0001 −0.0001 | 2.88 | 14.649 | 11 |
| 41 | S 14 | 0.0044 0.0195 0.0001 | 3.30 | 16.831 | 11 |
| 42 | S 14 | −0.0026 −0.0071 0.0185 | 2.60 | 9.774 | 11 |
| 43 | Se 15 | 0.0200 0.0001 −0.0001 | 1.27 | 6.142 | 11 |
| 44 | Se 15 | 0.0044 0.0195 0.0001 | 1.46 | 7.481 | 11 |
| 45 | Se 15 | −0.0026 −0.0071 0.0185 | 2.28 | 11.059 | 11 |
| 46 | Se 16 | 0.0200 0.0001 −0.0001 | 1.89 | 10.539 | 11 |
| 47 | Se 16 | 0.0044 0.0195 0.0001 | 1.65 | 7.838 | 11 |
| 48 | Se 16 | −0.0026 −0.0071 0.0185 | 1.55 | 8.935 | 11 |
| 49 | Se 17 | 0.0200 0.0001 −0.0001 | 1.75 | 7.332 | 11 |
| 50 | Se 17 | 0.0044 0.0195 0.0001 | 1.45 | 6.837 | 11 |
| 51 | Se 17 | −0.0026 −0.0071 0.0185 | 1.52 | 7.904 | 11 |
| 52 | Se 18 | 0.0200 0.0001 −0.0001 | 1.73 | 9.907 | 11 |
| 53 | Se 18 | 0.0044 0.0195 0.0001 | 1.22 | 6.771 | 11 |
| 54 | Se 18 | −0.0026 −0.0071 0.0185 | 1.78 | 9.655 | 11 |
| 55 | Se 19 | 0.0200 0.0001 −0.0001 | 1.70 | 7.953 | 11 |
| 56 | Se 19 | 0.0044 0.0195 0.0001 | 1.18 | 6.001 | 11 |
| 57 | Se 19 | −0.0026 −0.0071 0.0185 | 1.52 | 6.710 | 11 |
| 58 | Se 20 | 0.0200 0.0001 −0.0001 | 1.92 | 10.278 | 11 |
| 59 | Se 20 | 0.0044 0.0195 0.0001 | 1.43 | 8.283 | 11 |
| 60 | Se 20 | −0.0026 −0.0071 0.0185 | 1.83 | 9.195 | 11 |
| 61 | Ag 21 | 0.0200 0.0001 −0.0001 | 0.69 | 3.156 | 11 |
| 62 | Ag 21 | 0.0044 0.0195 0.0001 | 1.27 | 5.670 | 11 |
| 63 | Ag 21 | −0.0026 −0.0071 0.0185 | 0.49 | 2.976 | 11 |
| 64 | Ag 22 | 0.0200 0.0001 −0.0001 | 0.71 | 3.354 | 11 |
| 65 | Ag 22 | 0.0044 0.0195 0.0001 | 0.65 | 2.047 | 11 |
| 66 | Ag 22 | −0.0026 −0.0071 0.0185 | 0.25 | 2.073 | 11 |
| 67 | Ag 23 | 0.0200 0.0001 −0.0001 | 0.33 | 2.540 | 11 |
| 68 | Ag 23 | 0.0044 0.0195 0.0001 | 0.63 | 3.487 | 11 |
| 69 | Ag 23 | −0.0026 −0.0071 0.0185 | 0.51 | 3.406 | 11 |
| 70 | Ag 24 | 0.0200 0.0001 −0.0001 | 0.54 | 2.978 | 11 |
| 71 | Ag 24 | 0.0044 0.0195 0.0001 | 0.65 | 3.835 | 11 |
| 72 | Ag 24 | −0.0026 −0.0071 0.0185 | 0.76 | 3.158 | 11 |
| 73 | Ag 25 | 0.0200 0.0001 −0.0001 | 0.42 | 1.659 | 11 |
| 74 | Ag 25 | 0.0044 0.0195 0.0001 | 0.37 | 2.702 | 11 |
| 75 | Ag 25 | −0.0026 −0.0071 0.0185 | 1.13 | 4.845 | 11 |
| 76 | Ag 26 | 0.0200 0.0001 −0.0001 | 1.06 | 5.035 | 11 |
| 77 | Ag 26 | 0.0044 0.0195 0.0001 | 0.22 | 1.192 | 11 |
| 78 | Ag 26 | −0.0026 −0.0071 0.0185 | 0.53 | 2.924 | 11 |
| 79 | Ag 27 | 0.0200 0.0001 −0.0001 | 0.26 | 2.599 | 11 |
| 80 | Ag 27 | 0.0044 0.0195 0.0001 | 1.01 | 3.844 | 11 |
| 81 | Ag 27 | −0.0026 −0.0071 0.0185 | 0.78 | 5.236 | 11 |
| 82 | Ag 28 | 0.0200 0.0001 −0.0001 | −0.04 | 0.977 | 11 |
| 83 | Ag 28 | 0.0044 0.0195 0.0001 | 0.44 | 2.297 | 11 |
| 84 | Ag 28 | −0.0026 −0.0071 0.0185 | 0.60 | 3.116 | 11 |
| 85 | Ag 29 | 0.0200 0.0001 −0.0001 | 0.57 | 2.222 | 11 |
| 86 | Ag 29 | 0.0044 0.0195 0.0001 | 0.84 | 3.328 | 11 |
| 87 | Ag 29 | −0.0026 −0.0071 0.0185 | 0.91 | 3.394 | 11 |
| 88 | Ag 30 | 0.0200 0.0001 −0.0001 | 0.33 | 1.831 | 11 |
| 89 | Ag 30 | 0.0044 0.0195 0.0001 | 1.14 | 5.734 | 11 |
| 90 | Ag 30 | −0.0026 −0.0071 0.0185 | 0.36 | 1.761 | 11 |
| 91 | B 1 | −0.0200 −0.0001 0.0001 | 2.89 | 14.954 | 11 |
| 92 | B 1 | −0.0044 −0.0195 −0.0001 | 3.52 | 17.233 | 11 |
| 93 | B 1 | 0.0026 0.0071 −0.0185 | 3.25 | 15.326 | 11 |
| 94 | B 2 | −0.0200 −0.0001 0.0001 | 1.32 | 6.943 | 11 |
| 95 | B 2 | −0.0044 −0.0195 −0.0001 | 5.33 | 26.305 | 11 |
| 96 | B 2 | 0.0026 0.0071 −0.0185 | 5.53 | 28.386 | 11 |
| 97 | B 3 | −0.0200 −0.0001 0.0001 | 1.43 | 6.464 | 11 |
| 98 | B 3 | −0.0044 −0.0195 −0.0001 | 4.73 | 23.397 | 11 |
| 99 | B 3 | 0.0026 0.0071 −0.0185 | 5.21 | 27.015 | 11 |
| 100 | B 4 | −0.0200 −0.0001 0.0001 | 3.05 | 15.049 | 11 |
| 101 | B 4 | −0.0044 −0.0195 −0.0001 | 1.33 | 6.918 | 11 |
| 102 | B 4 | 0.0026 0.0071 −0.0185 | 3.73 | 19.616 | 11 |
| 103 | B 5 | −0.0200 −0.0001 0.0001 | 2.58 | 13.317 | 11 |
| 104 | B 5 | −0.0044 −0.0195 −0.0001 | 2.70 | 14.318 | 11 |
| 105 | B 5 | 0.0026 0.0071 −0.0185 | 3.01 | 14.435 | 11 |
| 106 | Al 6 | −0.0200 −0.0001 0.0001 | 2.05 | 9.863 | 11 |
| 107 | Al 6 | −0.0044 −0.0195 −0.0001 | 2.16 | 10.554 | 11 |
| 108 | Al 6 | 0.0026 0.0071 −0.0185 | 2.10 | 10.840 | 11 |
| 109 | S 7 | −0.0200 −0.0001 0.0001 | 0.78 | 4.564 | 11 |
| 110 | S 7 | −0.0044 −0.0195 −0.0001 | 4.25 | 20.726 | 11 |
| 111 | S 7 | 0.0026 0.0071 −0.0185 | 3.03 | 16.478 | 11 |
| 112 | S 8 | −0.0200 −0.0001 0.0001 | 1.80 | 11.536 | 11 |
| 113 | S 8 | −0.0044 −0.0195 −0.0001 | 2.04 | 11.250 | 11 |
| 114 | S 8 | 0.0026 0.0071 −0.0185 | 4.06 | 18.142 | 11 |
| 115 | S 9 | −0.0200 −0.0001 0.0001 | 0.75 | 3.591 | 11 |
| 116 | S 9 | −0.0044 −0.0195 −0.0001 | 2.54 | 11.331 | 11 |
| 117 | S 9 | 0.0026 0.0071 −0.0185 | 2.99 | 15.678 | 11 |
| 118 | S 10 | −0.0200 −0.0001 0.0001 | 1.25 | 5.992 | 11 |
| 119 | S 10 | −0.0044 −0.0195 −0.0001 | 0.57 | 3.336 | 11 |
| 120 | S 10 | 0.0026 0.0071 −0.0185 | 3.33 | 16.655 | 11 |
| 121 | S 11 | −0.0200 −0.0001 0.0001 | 2.26 | 11.355 | 11 |
| 122 | S 11 | −0.0044 −0.0195 −0.0001 | 2.97 | 14.586 | 11 |
| 123 | S 11 | 0.0026 0.0071 −0.0185 | 4.36 | 19.987 | 11 |
| 124 | S 12 | −0.0200 −0.0001 0.0001 | 0.49 | 3.395 | 11 |
| 125 | S 12 | −0.0044 −0.0195 −0.0001 | 3.42 | 17.629 | 11 |
| 126 | S 12 | 0.0026 0.0071 −0.0185 | 3.98 | 18.874 | 11 |
| 127 | S 13 | −0.0200 −0.0001 0.0001 | 1.27 | 5.585 | 11 |
| 128 | S 13 | −0.0044 −0.0195 −0.0001 | 4.17 | 20.789 | 11 |
| 129 | S 13 | 0.0026 0.0071 −0.0185 | 2.80 | 14.757 | 11 |
| 130 | S 14 | −0.0200 −0.0001 0.0001 | 3.12 | 15.341 | 11 |
| 131 | S 14 | −0.0044 −0.0195 −0.0001 | 3.30 | 16.152 | 11 |
| 132 | S 14 | 0.0026 0.0071 −0.0185 | 1.33 | 9.918 | 11 |
| 133 | Se 15 | −0.0200 −0.0001 0.0001 | 1.24 | 6.437 | 11 |
| 134 | Se 15 | −0.0044 −0.0195 −0.0001 | 1.47 | 7.198 | 11 |
| 135 | Se 15 | 0.0026 0.0071 −0.0185 | 2.09 | 10.797 | 11 |
| 136 | Se 16 | −0.0200 −0.0001 0.0001 | 2.26 | 10.199 | 11 |
| 137 | Se 16 | −0.0044 −0.0195 −0.0001 | 1.51 | 7.938 | 11 |
| 138 | Se 16 | 0.0026 0.0071 −0.0185 | 2.04 | 9.021 | 11 |
| 139 | Se 17 | −0.0200 −0.0001 0.0001 | 1.15 | 7.145 | 11 |
| 140 | Se 17 | −0.0044 −0.0195 −0.0001 | 1.25 | 6.673 | 11 |
| 141 | Se 17 | 0.0026 0.0071 −0.0185 | 1.66 | 8.015 | 11 |
| 142 | Se 18 | −0.0200 −0.0001 0.0001 | 2.32 | 10.316 | 11 |
| 143 | Se 18 | −0.0044 −0.0195 −0.0001 | 1.48 | 6.691 | 11 |
| 144 | Se 18 | 0.0026 0.0071 −0.0185 | 2.04 | 9.502 | 11 |
| 145 | Se 19 | −0.0200 −0.0001 0.0001 | 1.51 | 8.081 | 11 |
| 146 | Se 19 | −0.0044 −0.0195 −0.0001 | 1.23 | 6.045 | 11 |
| 147 | Se 19 | 0.0026 0.0071 −0.0185 | 1.13 | 6.524 | 11 |
| 148 | Se 20 | −0.0200 −0.0001 0.0001 | 2.24 | 10.543 | 11 |
| 149 | Se 20 | −0.0044 −0.0195 −0.0001 | 1.89 | 8.330 | 11 |
| 150 | Se 20 | 0.0026 0.0071 −0.0185 | 1.85 | 9.214 | 11 |
| 151 | Ag 21 | −0.0200 −0.0001 0.0001 | 0.53 | 2.926 | 11 |
| 152 | Ag 21 | −0.0044 −0.0195 −0.0001 | 1.05 | 5.930 | 11 |
| 153 | Ag 21 | 0.0026 0.0071 −0.0185 | 0.69 | 2.929 | 11 |
| 154 | Ag 22 | −0.0200 −0.0001 0.0001 | 0.69 | 3.725 | 11 |
| 155 | Ag 22 | −0.0044 −0.0195 −0.0001 | 0.17 | 2.052 | 11 |
| 156 | Ag 22 | 0.0026 0.0071 −0.0185 | 0.59 | 2.154 | 11 |
| 157 | Ag 23 | −0.0200 −0.0001 0.0001 | 0.67 | 2.461 | 11 |
| 158 | Ag 23 | −0.0044 −0.0195 −0.0001 | 0.80 | 3.651 | 11 |
| 159 | Ag 23 | 0.0026 0.0071 −0.0185 | 0.85 | 3.421 | 11 |
| 160 | Ag 24 | −0.0200 −0.0001 0.0001 | 0.63 | 2.902 | 11 |
| 161 | Ag 24 | −0.0044 −0.0195 −0.0001 | 0.90 | 3.950 | 11 |
| 162 | Ag 24 | 0.0026 0.0071 −0.0185 | 0.47 | 3.055 | 11 |
| 163 | Ag 25 | −0.0200 −0.0001 0.0001 | 0.25 | 1.740 | 11 |
| 164 | Ag 25 | −0.0044 −0.0195 −0.0001 | 0.72 | 2.788 | 11 |
| 165 | Ag 25 | 0.0026 0.0071 −0.0185 | 0.80 | 4.847 | 11 |
| 166 | Ag 26 | −0.0200 −0.0001 0.0001 | 0.92 | 4.900 | 11 |
| 167 | Ag 26 | −0.0044 −0.0195 −0.0001 | 0.28 | 1.346 | 11 |
| 168 | Ag 26 | 0.0026 0.0071 −0.0185 | 0.63 | 2.861 | 11 |
| 169 | Ag 27 | −0.0200 −0.0001 0.0001 | 0.77 | 2.540 | 11 |
| 170 | Ag 27 | −0.0044 −0.0195 −0.0001 | 0.50 | 3.706 | 11 |
| 171 | Ag 27 | 0.0026 0.0071 −0.0185 | 1.35 | 5.447 | 11 |
| 172 | Ag 28 | −0.0200 −0.0001 0.0001 | 0.45 | 0.977 | 11 |
| 173 | Ag 28 | −0.0044 −0.0195 −0.0001 | 0.48 | 2.274 | 11 |
| 174 | Ag 28 | 0.0026 0.0071 −0.0185 | 0.68 | 3.252 | 11 |
| 175 | Ag 29 | −0.0200 −0.0001 0.0001 | 0.29 | 2.134 | 11 |
| 176 | Ag 29 | −0.0044 −0.0195 −0.0001 | 0.47 | 3.261 | 11 |
| 177 | Ag 29 | 0.0026 0.0071 −0.0185 | 0.43 | 3.298 | 11 |
| 178 | Ag 30 | −0.0200 −0.0001 0.0001 | 0.40 | 1.871 | 11 |
| 179 | Ag 30 | −0.0044 −0.0195 −0.0001 | 1.13 | 5.679 | 11 |
| 180 | Ag 30 | 0.0026 0.0071 −0.0185 | 0.36 | 1.811 | 11 |

## The run that the report quotes

```
DAV:   5    -0.387505373891E+03    0.17807E-02   -0.17055E-02  5200   0.128E+00    0.105E-01
DAV:   6    -0.387505394424E+03   -0.20534E-04   -0.15484E-03  5608   0.286E-01    0.760E-02
DAV:   7    -0.387505400251E+03   -0.58263E-05   -0.17074E-04  5992   0.566E-02    0.365E-02
DAV:   8    -0.387505401278E+03   -0.10277E-05   -0.35247E-05  5680   0.386E-02    0.132E-02
DAV:   9    -0.387505410422E+03   -0.91440E-05   -0.92454E-06  4560   0.182E-02    0.476E-03
DAV:  10    -0.387505413633E+03   -0.32105E-05   -0.14234E-06  2456   0.940E-03    0.251E-03
DAV:  11    -0.387505413396E+03    0.23654E-06   -0.39087E-07  2240   0.456E-03
   1 F= -.38750541E+03 E0= -.38750541E+03  d E =-.393641E-28
```

```
  FREE ENERGIE OF THE ION-ELECTRON SYSTEM (eV)
  ---------------------------------------------------
  free  energy   TOTEN  =      -387.50541340 eV

  energy  without entropy=     -387.50541340  energy(sigma->0) =     -387.50541340
 POSITION                                       TOTAL-FORCE (eV/Angst)
 -----------------------------------------------------------------------------------
      7.93335      7.08473      1.43940         0.000128      0.003087     -0.021484
      5.89942      1.21549      3.55239         0.040054      0.536636     -0.056175
      8.22232      4.42939      0.00006         0.008721      0.001465     -0.012084
      1.33180      0.38118      7.93325         0.002868     -0.003043     -0.008317
      0.59255      1.58446      1.43872        -0.024439      0.012096      0.014591
      4.93914      4.00789      5.40040         0.005147     -0.005855     -0.011769
     -0.62045     -1.31801      9.90228        -0.002147      0.006440     -0.019712
     -0.14684      1.33282      8.55380        -0.026070     -0.004139      0.016623
      5.50134      1.76063      5.24032         0.010539     -0.050732     -0.040100
      1.50505      0.03092      6.20020         0.000555     -0.007078     -0.005855
      6.28296      2.39140      2.23882        -0.036322     -0.166899      0.156922
      7.92813      5.17296      1.57220        -0.012073     -0.004758      0.017258
      5.88309     -0.55265      3.29747         0.002365     -0.299792     -0.036505
      0.50200     -0.24346      0.80428         0.000902     -0.003253     -0.029517
      4.00812      5.22637      3.60185        -0.004132      0.008696     -0.005988
      6.33091      7.80339      0.36615         0.011756     -0.008852      0.017808
      3.11843      3.67039      6.94321        -0.014362      0.000365      0.001674
      2.87311      0.09985      9.18513         0.011927      0.003739      0.009787
      6.80810      5.22696      6.30791        -0.004888      0.002802     -0.010987
      2.15835      1.83550      2.77453         0.013315      0.009358      0.006680
      3.27233     -0.43011      3.28141        -0.014705     -0.004594      0.002785
      4.05349     -0.19846      6.14676        -0.000490     -0.007254      0.009801
      4.46953      2.12440      8.56709         0.010095      0.000125      0.009892
      4.34980      6.12709      0.95569         0.002087      0.004730     -0.006224
      0.56459      3.86134      8.42686        -0.004502      0.008781     -0.006309
      1.69589      5.48350      4.77025         0.001593     -0.004983      0.008663
      3.84683      3.41010      1.58025         0.018074     -0.020134      0.011092
      1.44462      2.57133      5.15816         0.008216     -0.003222      0.002171
      3.79812     -2.30342      8.65780        -0.006039     -0.005635     -0.015837
      0.84482     -1.97393      7.85982         0.001829      0.001905      0.001115
 -----------------------------------------------------------------------------------
    total drift:                               -0.000151     -0.000948     -0.000708
```

## Frequencies at the wave vectors that the supercell holds, in THz

Further known sources of error: the phonons' missing dipole–dipole term.
